# The study of self-trapping for S1: Rb3Sb5Br28

Its other runs
| Program | Run | Functional | Cutoff or basis | Atoms | k-mesh | Energy (eV) | Levels round the gap (eV) |
| --- | --- | --- | --- | --- | --- | --- | --- |
| VASP | supercell | pbesol | 300 eV | 72 | one point | −200.03276 | −0.179 −0.111 0.579 0.777 |
| VASP | supercell | r2scan+rvv10 | 330 eV | 72 | one point | −1121.19571 | −0.455 −0.350 0.549 0.761 |
| VASP | supercell distorted for a carrier | pbesol | 300 eV | 72 | one point | −199.73705 | −0.081 0.375 0.588 0.789 |
| VASP | supercell distorted for a carrier | pbesol | 300 eV | 72 | one point | −199.90261 | −0.118 0.071 0.611 0.780 |
| VASP | supercell distorted for a carrier | pbesol | 300 eV | 72 | one point | −199.75709 | −0.069 0.309 0.596 0.805 |
| VASP | supercell distorted for a carrier | pbesol | 300 eV | 72 | one point | −199.95938 | −0.144 0.030 0.591 0.773 |
| VASP | supercell distorted for a carrier | pbesol | 300 eV | 72 | one point | −199.71487 | −0.052 0.353 0.601 0.783 |
| VASP | supercell distorted for a carrier | pbesol | 300 eV | 72 | one point | −199.74023 | −0.087 0.373 0.594 0.792 |
| VASP | supercell distorted for a carrier | pbesol | 300 eV | 72 | one point | −199.76092 | −0.069 0.302 0.593 0.801 |
| VASP | supercell distorted for a carrier | pbesol | 300 eV | 72 | one point | −199.75589 | −0.066 0.308 0.600 0.806 |
| VASP | supercell distorted for a carrier | r2scan+rvv10 | 330 eV | 72 | one point | −1120.87109 | −0.274 0.110 0.558 0.768 |
| VASP | supercell distorted for a carrier | r2scan+rvv10 | 330 eV | 72 | one point | −1121.04557 | −0.354 −0.150 0.561 0.752 |
| VASP | supercell distorted for a carrier | r2scan+rvv10 | 330 eV | 72 | one point | −1120.80333 | −0.289 0.239 0.559 0.778 |
| VASP | supercell distorted for a carrier | r2scan+rvv10 | 330 eV | 72 | one point | −1120.81504 | −0.290 0.227 0.559 0.780 |
| VASP | supercell | pbesol | 300 eV | 72 | one point | −200.02755 | −0.161 −0.115 0.573 0.783 |
| VASP | supercell | pbesol | 300 eV | 72 | one point | −200.03130 | −0.180 −0.090 0.583 0.780 |
| VASP | supercell | pbesol | 300 eV | 72 | one point | −200.03098 | −0.178 −0.107 0.577 0.775 |
| VASP | supercell | pbesol | 300 eV | 72 | one point | −200.02990 | −0.178 −0.106 0.576 0.775 |
